# HSE06 under pressure for F1-1: LiScAlPbBr9

Its self-consistent runs, the preliminary ones and those for corrections included. Energies and band edges depend on the cutoff and k-points, and different programs and functionals share no zero. A gap that is reported also takes in k-points off these meshes
| Program | Functional | Cutoff (eV) | Cell | Å³/atom | k-points | Energy (eV) | Band edges on its mesh (eV) | Pressure (GPa) | Largest force (eV/Å) |
| --- | --- | --- | --- | --- | --- | --- | --- | --- | --- |
| Our DFT code | r2scan+rvv10 | 500 | Li2Pb2Sc2Al2Br18 | 31.012 | 26 | −79890.57747 | 1.8071 5.2561 | −0.062 | 0.0015 |
| Our DFT code | r2scan+rvv10 | 500 | Li2Pb2Sc2Al2Br18 | 31.324 | 26 | −79890.56773 | 1.7131 5.1642 | −0.191 | 0.0011 |
| Our DFT code | r2scan+rvv10 | 500 | Li2Pb2Sc2Al2Br18 | 31.324 | 26 | −79890.56955 | 1.6941 5.1574 | −0.172 | 0.0010 |
| Our DFT code | r2scan+rvv10 | 500 | Li2Pb2Sc2Al2Br18 | 31.324 | 26 | −79890.56842 | 1.7020 5.1579 | −0.184 | 0.0006 |
| Our DFT code | r2scan+rvv10 | 500 | Li2Pb2Sc2Al2Br18 | 31.012 | 26 | −79890.57397 | 1.8055 5.2579 | −0.032 | 0.0013 |
| Our DFT code | r2scan+rvv10 | 500 | Li2Pb2Sc2Al2Br18 | 31.012 | 26 | −79890.57419 | 1.8053 5.2505 | −0.070 | 0.0021 |
| Our DFT code | r2scan+rvv10 | 500 | Li2Pb2Sc2Al2Br18 | 31.012 | 26 | −79890.57470 | 1.8034 5.2605 | −0.050 | 0.0014 |
| Our DFT code | r2scan+rvv10 | 500 | Li2Pb2Sc2Al2Br18 | 30.398 | 26 | −79890.57096 | 2.0220 5.4508 | 0.198 | 0.0024 |
| Our DFT code | r2scan+rvv10 | 500 | Li2Pb2Sc2Al2Br18 | 31.638 | 26 | −79890.55969 | 1.5979 5.0654 | −0.282 | 0.0010 |
| Our DFT code | hse06 | 500 | Li2Pb2Sc2Al2Br18 | 31.012 | 5 | −79744.97798 | 1.4760 5.8104 |  |  |
| Our DFT code | r2scan+rvv10 | 500 | Li2Pb2Sc2Al2Br18 | 30.398 | 10 | −79890.57078 | 2.0221 5.4525 |  |  |
| Our DFT code | r2scan+rvv10 | 500 | Li2Pb2Sc2Al2Br18 | 31.012 | 10 | −79890.57734 | 1.8071 5.2577 |  |  |
| Our DFT code | r2scan+rvv10 | 500 | Li2Pb2Sc2Al2Br18 | 31.638 | 10 | −79890.55956 | 1.5979 5.0670 |  |  |
| Our DFT code | hse06 | 500 | Li2Pb2Sc2Al2Br18 | 30.398 | 5 | −79744.85675 | 1.6939 6.0065 |  |  |
| Our DFT code | hse06 | 500 | Li2Pb2Sc2Al2Br18 | 31.012 | 5 | −79744.97696 | 1.4775 5.8116 |  |  |
| Our DFT code | hse06 | 500 | Li2Pb2Sc2Al2Br18 | 31.638 | 5 | −79745.07277 | 1.2668 5.6203 |  |  |
